# Charges and bonding: SiMo3H22, polymorph S7

Calculated with VASP (r²SCAN+rVV10 and r²SCAN).

The nominal charges in SiMo3H22 are Si +4, Mo +6 and H -1.

Charges and bonding of SiMo3H22 in polymorph S7
Structure: S7 (P1), 52 atoms
Method: Bader basins of the density in r²SCAN with rVV10, by critic2

Bader charges (e) and basin volumes (Å³), as each element's mean (± is the change with lighter settings, and at least 0.01)
Si: +0.99 ± 0.01, nominal charge +4, volume 13.6, sites from +0.98 to +1.00
Mo: +0.52 ± 0.01, nominal charge +6, volume 14.1, sites from +0.37 to +0.71
H: -0.12 ± 0.01, nominal charge -1, volume 10.1, sites from -0.62 to +0.02
Nominal charges are assumed with the formula, for every polymorph alike, and need not be this structure's oxidation states

Hirshfeld charges (e), as each element's mean
Si +0.02, Mo +0.15, H -0.02

Least density on the line between neighbours (e/Å³), as a mean, with their mean distance and the ELF there
H–H: 1.85 at 0.74 Å, ELF 1.00
Si–H: 0.73 at 1.56 Å, ELF 0.92
Si–Mo: 0.48 at 2.48 Å, ELF 0.51
Mo–H: 0.41 at 2.02 Å, ELF 0.25
Mo–Mo: 0.33 at 2.86 Å, ELF 0.34
Only the outer shell of Si counts in this ELF, which raises it beside that element even where a bond is ionic. A high value there doesn't show covalent bonding.

Range of the smooth density's electrostatic energy at the nuclei, among each element's sites (eV; not core levels: no exchange, correlation or one-centre terms)
Si 0.02, Mo 0.47, H 1.62

Wall time and hardware
Rough PBE steps, only to start the orbitals (for the charges), in VASP at 600 eV, 52 atoms of S7 (P1), 39 k-points, 116 bands: 491 s on 16 CPU cores (AMD EPYC)
r²SCAN+rVV10, self-consistent (for the charges), in VASP at 600 eV, 52 atoms of S7 (P1), 39 k-points, 116 bands: 1318 s on 16 CPU cores (AMD EPYC)
r²SCAN+rVV10, ELF of converged orbitals (for the charges), in VASP at 600 eV, 52 atoms of S7 (P1), 39 k-points, 116 bands: 21 s on 16 CPU cores (AMD EPYC)
Rough PBE steps, only to start the orbitals (for the charges' error bars), in VASP at 500 eV, 52 atoms of S7 (P1), 21 k-points, 115 bands: 114 s on 16 CPU cores (Intel(R) Xeon(R) Processor)
r²SCAN, self-consistent (for the charges' error bars), in VASP at 500 eV, 52 atoms of S7 (P1), 21 k-points, 115 bands: 368 s on 16 CPU cores (Intel(R) Xeon(R) Processor)
Bader basins in critic2, 52 atoms of S7 (P1), grid 48×80×540: 5.9 s with 16 CPU threads (AMD EPYC)
Hirshfeld charges in critic2, 52 atoms of S7 (P1), grid 48×80×540: 17.7 s with 16 CPU threads (AMD EPYC)
